# The study of a defect for S21: Zr5Po4F12

Its self-consistent runs, the preliminary ones and those for corrections included. Energies and band edges depend on the program, functional, cutoff and k-points. A gap that is reported also takes in k-points off these meshes. Identical rows are listed once. VASP's pressures are less well converged than its energies. This build of our DFT code has its own zero of energy, so its totals and levels can't be compared with an earlier build's, and its gaps can differ too
| Program | Functional | Cutoff (eV) | Cell | Å³/atom | k-points | Energy (eV) | Band edges on its mesh (eV) | Pressure (GPa) | Largest force (eV/Å) |
| --- | --- | --- | --- | --- | --- | --- | --- | --- | --- |
| Our DFT code | r2scan+rvv10 | 500 | Zr10Po8F24 | 19.681 | 10 | −236.97820 | −4.1167 −3.4698 | −0.209 | 0.0627 |
| Our DFT code | r2scan+rvv10 | 500 | Zr10Po8F24 | 19.612 | 16 | −236.99469 | −4.1190 −3.4766 | −0.003 | 0.0088 |
| Our DFT code | r2scan+rvv10 | 500 | Zr10Po8F24 | 19.612 | 36 | −236.99555 | −4.1159 −3.4793 | −0.004 | 0.0080 |
| Our DFT code | r2scan | 500 | Zr10Po8F24 | 19.612 | 10 | −286.94130 | −4.0987 −3.4447 | 0.952 | 0.0333 |
| Our DFT code | r2scan | 500 | Zr10Po8F24 | 19.612 | 36 | −286.95461 | −4.0955 −3.4429 | 0.946 | 0.0337 |
| Our DFT code | r2scan | 500 | Zr10Po8F24 | 19.612 | 36 | −286.95461 | −4.0955 −3.4429 |  |  |
| Our DFT code | hse06 | 500 | Zr10Po8F24 | 19.612 | 5 | −312.54560 | −4.2249 −3.2770 |  |  |
| Our DFT code | r2scan | 500 | Zr10Po8F24 | 19.612 | 16 | −286.95380 | −4.0986 −3.4405 | 0.946 | 0.0334 |
| VASP | r2scan | 420 | Zr10Po8F24 | 19.612 | 16 | −904.40768 |  | −2.007 | 0.1027 |
| VASP | r2scan+rvv10 | 420 | Zr10Po8F24 | 19.612 | 16 | −892.00154 |  | −2.881 | 0.1125 |
| Our DFT code | r2scan | 500 | Zr10Po8F24 | 19.612 | 18 | −286.95464 | −4.0955 −3.4403 |  |  |
| Our DFT code | r2scan | 500 | Zr10Po8F24 | 19.612 | 36 | −286.95461 | −4.0955 −3.4429 |  | 0.0337 |
| VASP | r2scan+rvv10 | 420 | Po1 | 37.143 | 60 | −59.00789 |  | −1.145 | 0.0000 |
| VASP | r2scan+rvv10 | 420 | Zr2 | 23.496 | 105 | −45.06842 |  | −0.802 | 0.0000 |
| Our DFT code | r2scan+rvv10 | 500 | Zr3 | 22.912 | 231 | −19.50615 |  | −0.003 | 0.0000 |
| Our DFT code | r2scan+rvv10 | 500 | Po1 | 36.454 | 204 | −0.00653 |  | 0.000 | 0.0000 |
| Our DFT code | r2scan+rvv10 | 500 | F2 | 764.940 | 1 | −3.72024 | −9.8604 −5.1241 | 0.000 | 0.0028 |
| Our DFT code | r2scan+rvv10 (spin) | 500 | Zr4F16 | 12.027 | 17 | −137.64630 | −8.1002 −1.7911 | −1.320 | 0.0376 |
| Our DFT code | r2scan+rvv10 | 500 | Zr4F16 | 11.825 | 11 | −137.66612 | −8.0433 −1.7393 | 0.059 | 0.0265 |
| Our DFT code | r2scan+rvv10 | 500 | Zr4F16 | 11.825 | 56 | −137.66613 | −8.0402 −1.7393 | 0.059 | 0.0265 |
| Our DFT code | r2scan+rvv10 (spin) | 500 | Zr1Po2 | 33.777 | 24 | −8.76222 |  | −0.596 | 0.0630 |
| Our DFT code | r2scan+rvv10 | 500 | Zr1Po2 | 33.349 | 28 | −8.77414 |  | −0.031 | 0.0322 |
| Our DFT code | r2scan+rvv10 | 500 | Zr1Po2 | 33.159 | 28 | −8.77460 |  | −0.023 | 0.0015 |
| Our DFT code | r2scan+rvv10 (spin) | 420 | Zr1Po2 | 33.159 | 44 | −8.78574 |  | −0.088 | 0.0058 |
| Our DFT code | r2scan+rvv10 | 420 | Zr1Po2 | 33.159 | 44 | −8.78574 |  | −0.089 | 0.0059 |
| Our DFT code | r2scan+rvv10 | 500 | Zr1Po2 | 33.159 | 264 | −8.77812 |  | −0.029 | 0.0130 |
| Our DFT code | r2scan+rvv10 (spin) | 420 | Zr1Po2 | 33.159 | 44 | −8.36641 |  | −0.177 | 0.2498 |
| Our DFT code | r2scan+rvv10 (spin) | 500 | Zr2Po2 | 27.931 | 16 | −15.92072 |  | −0.990 | 0.2245 |
| Our DFT code | r2scan+rvv10 | 500 | Zr2Po2 | 27.698 | 24 | −15.95059 |  | −0.015 | 0.0102 |
| Our DFT code | r2scan+rvv10 (spin) | 420 | Zr2Po2 | 27.698 | 40 | −15.93986 |  | 0.063 | 0.0295 |
| Our DFT code | r2scan+rvv10 | 420 | Zr2Po2 | 27.698 | 40 | −15.93986 |  | 0.061 | 0.0294 |
| Our DFT code | r2scan+rvv10 | 500 | Zr2Po2 | 27.698 | 192 | −15.94031 |  | 0.057 | 0.0657 |
| Our DFT code | r2scan+rvv10 (spin) | 420 | Zr2Po2 | 27.698 | 40 | −15.78074 |  | 0.629 | 0.1721 |
| Our DFT code | r2scan+rvv10 (spin) | 500 | Zr5Po8 | 31.971 | 10 | −42.04118 |  | −0.591 | 0.2747 |
| Our DFT code | r2scan+rvv10 (spin) | 500 | Zr5Po8 | 31.433 | 15 | −42.08728 |  | 0.012 | 0.0123 |
| Our DFT code | r2scan+rvv10 | 420 | Zr5Po8 | 31.433 | 30 | −42.00884 |  | −0.143 | 0.2470 |
| Our DFT code | r2scan+rvv10 (spin) | 420 | Zr5Po8 | 31.433 | 30 | −42.10964 |  | −0.017 | 0.0257 |
| Our DFT code | r2scan+rvv10 (spin) | 420 | Zr10Po16 | 31.433 | 18 | −84.21752 |  | −0.004 | 0.0211 |
| Our DFT code | r2scan+rvv10 (spin) | 420 | Zr5Po8 | 31.433 | 33 | −42.10752 |  | −0.011 | 0.0280 |
| Our DFT code | r2scan+rvv10 (spin) | 420 | Zr10Po16 | 31.433 | 25 | −84.21928 |  | −0.017 | 0.0257 |
| Our DFT code | r2scan+rvv10 (spin) | 500 | Zr5Po8 | 31.433 | 68 | −42.10766 |  | −0.014 | 0.0275 |
| Our DFT code | r2scan+rvv10 (spin) | 500 | Po6Zr4 | 30.957 | 12 | −33.24902 |  | −0.251 | 0.3704 |
| Our DFT code | r2scan+rvv10 (spin) | 500 | Po6Zr4 | 30.795 | 18 | −33.32051 | −4.4673 −4.4193 | 0.010 | 0.0336 |
| Our DFT code | r2scan+rvv10 (spin) | 500 | Po6Zr4 | 30.794 | 18 | −33.32031 | −4.4667 −4.4214 | 0.008 | 0.0365 |
| Our DFT code | r2scan+rvv10 (spin) | 420 | Po6Zr4 | 30.795 | 39 | −33.32808 |  | −0.016 | 0.0420 |
| Our DFT code | r2scan+rvv10 | 420 | Po6Zr4 | 30.795 | 39 | −33.32808 |  | −0.014 | 0.0420 |
| Our DFT code | r2scan+rvv10 | 500 | Po6Zr4 | 30.795 | 88 | −33.32698 |  | −0.022 | 0.0385 |
| Our DFT code | r2scan+rvv10 (spin) | 420 | Po6Zr4 | 30.795 | 39 | −33.23646 |  | 0.056 | 0.1414 |
| Our DFT code | r2scan+rvv10 (spin) | 500 | Zr3Po4 | 29.957 | 18 | −24.39814 |  | −0.766 | 0.3104 |
| Our DFT code | r2scan+rvv10 | 500 | Zr3Po4 | 29.398 | 23 | −24.46847 |  | −0.015 | 0.0171 |
| Our DFT code | r2scan+rvv10 (spin) | 420 | Zr3Po4 | 29.398 | 58 | −24.46163 |  | 0.010 | 0.0339 |
| Our DFT code | r2scan+rvv10 | 420 | Zr3Po4 | 29.398 | 58 | −24.46163 |  | 0.008 | 0.0339 |
| Our DFT code | r2scan+rvv10 | 500 | Zr3Po4 | 29.398 | 138 | −24.46619 |  | 0.011 | 0.0220 |
| Our DFT code | r2scan+rvv10 (spin) | 420 | Zr3Po4 | 29.398 | 58 | −24.40384 |  | 0.191 | 0.0802 |
| Our DFT code | r2scan+rvv10 (spin) | 500 | Zr8Po12 | 31.218 | 10 | −66.38199 |  | −0.614 | 0.3506 |
| Our DFT code | r2scan+rvv10 (spin) | 500 | Zr8Po12 | 30.702 | 16 | −66.48343 |  | −0.053 | 0.0485 |
| Our DFT code | r2scan+rvv10 | 420 | Zr8Po12 | 30.702 | 37 | −66.42448 |  | −0.165 | 0.0779 |
| Our DFT code | r2scan+rvv10 (spin) | 420 | Zr8Po12 | 30.702 | 37 | −66.48419 |  | −0.045 | 0.0549 |
| Our DFT code | r2scan+rvv10 (spin) | 420 | Zr8Po12 | 30.702 | 37 | −66.48418 |  | −0.045 | 0.0549 |
| Our DFT code | r2scan+rvv10 (spin) | 420 | Zr16Po24 | 30.702 | 19 | −132.97937 |  | −0.027 | 0.0637 |
| Our DFT code | r2scan+rvv10 (spin) | 420 | Zr8Po12 | 30.702 | 38 | −66.48501 |  | −0.043 | 0.0559 |
| Our DFT code | r2scan+rvv10 (spin) | 500 | Zr8Po12 | 30.702 | 74 | −66.48341 |  | −0.049 | 0.0528 |
| Our DFT code | r2scan+rvv10 (spin) | 500 | Zr4Po6 | 31.184 | 10 | −33.17951 |  | −0.716 | 0.1712 |
| Our DFT code | r2scan+rvv10 | 500 | Zr4Po6 | 30.445 | 14 | −33.26151 |  | 0.093 | 0.0104 |
| Our DFT code | r2scan+rvv10 (spin) | 420 | Zr4Po6 | 30.445 | 19 | −33.23625 |  | 0.117 | 0.0133 |
| Our DFT code | r2scan+rvv10 | 420 | Zr4Po6 | 30.445 | 19 | −33.23625 |  | 0.118 | 0.0133 |
| Our DFT code | r2scan+rvv10 | 500 | Zr4Po6 | 30.445 | 60 | −33.23549 |  | 0.108 | 0.0174 |
| Our DFT code | r2scan+rvv10 (spin) | 420 | Zr4Po6 | 30.445 | 19 | −33.19868 |  | 0.215 | 0.0308 |
| Our DFT code | r2scan+rvv10 (spin) | 420 | Zr8Po12 | 30.445 | 36 | −66.47236 |  | 0.107 | 0.0092 |
| Our DFT code | r2scan+rvv10 | 420 | Zr4Po6 | 30.445 | 24 | −33.23618 |  | 0.108 | 0.0092 |
| Our DFT code | r2scan+rvv10 (spin) | 500 | Zr2Po10 | 38.340 | 11 | −17.59029 | −5.5780 −5.5255 | −1.971 | 0.7531 |
| Our DFT code | r2scan+rvv10 | 500 | Zr2Po10 | 37.234 | 17 | −17.80598 | −5.5068 −5.3422 | 0.035 | 0.0197 |
| Our DFT code | r2scan+rvv10 | 500 | Zr2Po10 | 37.019 | 11 | −17.90581 | −5.5647 −5.4400 | −0.019 | 0.0072 |
| Our DFT code | r2scan+rvv10 | 500 | Zr2Po10 | 37.019 | 28 | −17.90532 | −5.5778 −5.4458 | 0.008 | 0.0484 |
| Our DFT code | r2scan+rvv10 (spin) | 420 | Zr2Po10 | 37.019 | 11 | −17.12152 |  | 0.236 | 0.5760 |
| Our DFT code | r2scan+rvv10 | 420 | Zr2Po10 | 37.019 | 11 | −17.90702 | −5.5644 −5.4404 | −0.019 | 0.0076 |

Its other runs
| Program | Run | Functional | Cutoff or basis | Atoms | k-mesh | Charge | Energy (eV) | Levels round the gap (eV) |
| --- | --- | --- | --- | --- | --- | --- | --- | --- |
| VASP | supercell | pbesol | 300 eV | 126 | one point |  | −841.37076 | 4.611 4.775 5.278 5.466 |
| VASP | supercell | pbesol | 300 eV | 125 | one point | +1 | −838.71469 | 4.581 4.754 4.839 5.310 |
| VASP | supercell | pbesol | 300 eV | 125 | one point | +1 | −839.27544 | 4.594 4.746 5.254 5.437 |
| VASP | supercell | pbesol | 300 eV | 125 | one point | +1 | −839.75348 | 4.582 4.701 5.225 5.435 |
| VASP | supercell | pbesol | 300 eV | 125 | one point | -1 | −829.36039 | 4.712 5.168 5.392 5.475 |
| VASP | supercell | pbesol | 300 eV | 125 | one point | -1 | −829.35699 | 4.707 5.167 5.389 5.474 |
| VASP | supercell | pbesol | 300 eV | 125 | one point |  | −834.57385 | 4.689 5.124 5.373 5.453; 4.586 4.701 5.260 5.452 |
| VASP | supercell | pbesol | 300 eV | 125 | one point |  | −834.57197 | 4.696 5.131 5.378 5.454; 4.591 4.708 5.265 5.456 |
| VASP | supercell | r2scan+rvv10 | 420 eV | 126 | one point |  | −2676.01857 | 4.399 4.578 5.322 5.527 |
| VASP | supercell | r2scan+rvv10 | 420 eV | 125 | one point | +1 | −2672.96269 | 4.378 4.498 5.275 5.467 |
| VASP | supercell distorted for a carrier | pbesol | 300 eV | 125 | one point | +1 | −839.43681 | 4.599 4.708 4.922 5.163 |
| VASP | supercell distorted for a carrier | pbesol | 300 eV | 125 | one point | +1 | −839.50752 | 4.595 4.697 4.908 5.242 |
| VASP | supercell distorted for a carrier | r2scan+rvv10 | 420 eV | 125 | one point | +1 | −2672.62022 | 4.409 4.517 4.742 5.222 |
| VASP | supercell distorted for a carrier | r2scan+rvv10 | 420 eV | 125 | one point | +1 | −2672.59740 | 4.405 4.514 4.771 5.121 |
| VASP | supercell | pbesol | 300 eV | 125 | one point | +1 | −839.75485 | 4.583 4.709 5.228 5.436 |
| VASP | supercell | pbesol | 300 eV | 125 | one point | +1 | −839.75334 | 4.576 4.701 5.229 5.434 |
